# Phonons of F1-1 in DFT: Cd5Bi6PbO18F6

Calculated with VASP (r²SCAN+rVV10) and phonopy.

## The displacements

| Run | Atom | Displacement (Å) | Energy above the undisplaced cell (meV) | Restoring force over displacement (eV/Å²) | Electronic steps |
| --- | --- | --- | --- | --- | --- |
| 1 | O 1 | −0.0110 −0.0167 0.0001 | 1.45 | 7.376 | 24 |
| 2 | O 1 | −0.0120 0.0160 −0.0001 | 3.02 | 16.121 | 24 |
| 3 | O 1 | 0.0039 0.0011 −0.0196 | 1.45 | 7.624 | 24 |
| 4 | O 3 | −0.0110 −0.0167 0.0001 | 3.38 | 16.056 | 24 |
| 5 | O 3 | −0.0120 0.0160 −0.0001 | 0.70 | 2.442 | 24 |
| 6 | O 3 | 0.0039 0.0011 −0.0196 | 2.05 | 11.378 | 24 |
| 7 | O 5 | −0.0110 −0.0167 0.0001 | 0.46 | 3.334 | 24 |
| 8 | O 5 | −0.0120 0.0160 −0.0001 | 2.10 | 10.548 | 24 |
| 9 | O 5 | 0.0039 0.0011 −0.0196 | 3.63 | 18.365 | 24 |
| 10 | O 7 | −0.0110 −0.0167 0.0001 | 2.79 | 13.288 | 24 |
| 11 | O 7 | −0.0120 0.0160 −0.0001 | 1.38 | 6.804 | 24 |
| 12 | O 7 | 0.0039 0.0011 −0.0196 | 1.84 | 8.757 | 24 |
| 13 | O 9 | −0.0110 −0.0167 0.0001 | 1.63 | 8.313 | 24 |
| 14 | O 9 | −0.0120 0.0160 −0.0001 | 1.94 | 10.274 | 24 |
| 15 | O 9 | 0.0039 0.0011 −0.0196 | 2.58 | 13.394 | 24 |
| 16 | O 11 | −0.0110 −0.0167 0.0001 | 0.92 | 4.660 | 24 |
| 17 | O 11 | −0.0120 0.0160 −0.0001 | 1.37 | 6.093 | 24 |
| 18 | O 11 | 0.0039 0.0011 −0.0196 | 2.96 | 15.086 | 24 |
| 19 | O 13 | −0.0110 −0.0167 0.0001 | 2.58 | 13.665 | 24 |
| 20 | O 13 | −0.0120 0.0160 −0.0001 | 0.98 | 3.186 | 24 |
| 21 | O 13 | 0.0039 0.0011 −0.0196 | 2.53 | 13.057 | 24 |
| 22 | O 15 | −0.0110 −0.0167 0.0001 | 7.97 | 39.709 | 24 |
| 23 | O 15 | −0.0120 0.0160 −0.0001 | 0.58 | 2.864 | 24 |
| 24 | O 15 | 0.0039 0.0011 −0.0196 | 6.92 | 35.257 | 24 |
| 25 | O 17 | −0.0110 −0.0167 0.0001 | 2.62 | 12.304 | 24 |
| 26 | O 17 | −0.0120 0.0160 −0.0001 | 2.19 | 10.782 | 24 |
| 27 | O 17 | 0.0039 0.0011 −0.0196 | 2.03 | 10.838 | 24 |
| 28 | O 19 | −0.0110 −0.0167 0.0001 | 8.14 | 39.766 | 24 |
| 29 | O 19 | −0.0120 0.0160 −0.0001 | 6.33 | 31.749 | 24 |
| 30 | O 19 | 0.0039 0.0011 −0.0196 | 5.22 | 27.308 | 24 |
| 31 | O 21 | −0.0110 −0.0167 0.0001 | 1.12 | 5.573 | 24 |
| 32 | O 21 | −0.0120 0.0160 −0.0001 | 2.17 | 11.698 | 24 |
| 33 | O 21 | 0.0039 0.0011 −0.0196 | 2.12 | 10.009 | 24 |
| 34 | O 23 | −0.0110 −0.0167 0.0001 | 8.61 | 43.009 | 24 |
| 35 | O 23 | −0.0120 0.0160 −0.0001 | 0.61 | 2.983 | 24 |
| 36 | O 23 | 0.0039 0.0011 −0.0196 | 6.59 | 32.683 | 24 |
| 37 | O 25 | −0.0110 −0.0167 0.0001 | 2.70 | 13.892 | 24 |
| 38 | O 25 | −0.0120 0.0160 −0.0001 | 3.50 | 16.632 | 24 |
| 39 | O 25 | 0.0039 0.0011 −0.0196 | 1.36 | 6.096 | 24 |
| 40 | O 27 | −0.0110 −0.0167 0.0001 | 2.55 | 11.705 | 24 |
| 41 | O 27 | −0.0120 0.0160 −0.0001 | 2.19 | 11.086 | 24 |
| 42 | O 27 | 0.0039 0.0011 −0.0196 | 1.57 | 7.071 | 24 |
| 43 | O 29 | −0.0110 −0.0167 0.0001 | 2.39 | 12.539 | 24 |
| 44 | O 29 | −0.0120 0.0160 −0.0001 | 1.16 | 4.944 | 24 |
| 45 | O 29 | 0.0039 0.0011 −0.0196 | 1.62 | 7.863 | 24 |
| 46 | O 31 | −0.0110 −0.0167 0.0001 | 1.64 | 7.770 | 24 |
| 47 | O 31 | −0.0120 0.0160 −0.0001 | 2.82 | 14.595 | 24 |
| 48 | O 31 | 0.0039 0.0011 −0.0196 | 1.33 | 7.264 | 24 |
| 49 | O 33 | −0.0110 −0.0167 0.0001 | 3.03 | 14.233 | 24 |
| 50 | O 33 | −0.0120 0.0160 −0.0001 | 2.51 | 13.521 | 24 |
| 51 | O 33 | 0.0039 0.0011 −0.0196 | 0.65 | 3.348 | 24 |
| 52 | O 35 | −0.0110 −0.0167 0.0001 | 7.32 | 37.032 | 24 |
| 53 | O 35 | −0.0120 0.0160 −0.0001 | 6.72 | 34.013 | 24 |
| 54 | O 35 | 0.0039 0.0011 −0.0196 | 5.90 | 28.226 | 24 |
| 55 | F 37 | −0.0110 −0.0167 0.0001 | 0.39 | 2.810 | 24 |
| 56 | F 37 | −0.0120 0.0160 −0.0001 | 1.31 | 6.845 | 24 |
| 57 | F 37 | 0.0039 0.0011 −0.0196 | 1.15 | 5.498 | 24 |
| 58 | F 39 | −0.0110 −0.0167 0.0001 | 0.86 | 4.292 | 24 |
| 59 | F 39 | −0.0120 0.0160 −0.0001 | 1.23 | 5.423 | 24 |
| 60 | F 39 | 0.0039 0.0011 −0.0196 | 0.86 | 4.326 | 24 |
| 61 | F 41 | −0.0110 −0.0167 0.0001 | 0.57 | 2.678 | 24 |
| 62 | F 41 | −0.0120 0.0160 −0.0001 | 0.71 | 4.110 | 24 |
| 63 | F 41 | 0.0039 0.0011 −0.0196 | 0.50 | 2.860 | 24 |
| 64 | F 43 | −0.0110 −0.0167 0.0001 | 1.50 | 6.832 | 24 |
| 65 | F 43 | −0.0120 0.0160 −0.0001 | 1.23 | 5.510 | 24 |
| 66 | F 43 | 0.0039 0.0011 −0.0196 | 0.59 | 3.146 | 24 |
| 67 | F 45 | −0.0110 −0.0167 0.0001 | 1.46 | 7.718 | 24 |
| 68 | F 45 | −0.0120 0.0160 −0.0001 | 0.56 | 2.606 | 24 |
| 69 | F 45 | 0.0039 0.0011 −0.0196 | 0.42 | 2.105 | 24 |
| 70 | F 47 | −0.0110 −0.0167 0.0001 | 0.95 | 4.964 | 24 |
| 71 | F 47 | −0.0120 0.0160 −0.0001 | 0.24 | 1.459 | 24 |
| 72 | F 47 | 0.0039 0.0011 −0.0196 | 0.69 | 3.296 | 24 |
| 73 | Cd 49 | −0.0110 −0.0167 0.0001 | 2.21 | 11.261 | 24 |
| 74 | Cd 49 | −0.0120 0.0160 −0.0001 | 1.16 | 5.456 | 24 |
| 75 | Cd 49 | 0.0039 0.0011 −0.0196 | 1.27 | 6.302 | 24 |
| 76 | Cd 51 | −0.0110 −0.0167 0.0001 | 1.28 | 7.182 | 24 |
| 77 | Cd 51 | −0.0120 0.0160 −0.0001 | 1.95 | 9.130 | 24 |
| 78 | Cd 51 | 0.0039 0.0011 −0.0196 | 1.75 | 8.410 | 24 |
| 79 | Cd 53 | −0.0110 −0.0167 0.0001 | 2.63 | 13.595 | 24 |
| 80 | Cd 53 | −0.0120 0.0160 −0.0001 | 1.91 | 9.633 | 24 |
| 81 | Cd 53 | 0.0039 0.0011 −0.0196 | 1.92 | 9.210 | 24 |
| 82 | Cd 55 | −0.0110 −0.0167 0.0001 | 2.27 | 11.266 | 24 |
| 83 | Cd 55 | −0.0120 0.0160 −0.0001 | 1.84 | 9.647 | 24 |
| 84 | Cd 55 | 0.0039 0.0011 −0.0196 | 1.89 | 9.827 | 24 |
| 85 | Cd 57 | −0.0110 −0.0167 0.0001 | 1.86 | 9.249 | 24 |
| 86 | Cd 57 | −0.0120 0.0160 −0.0001 | 1.57 | 7.636 | 24 |
| 87 | Cd 57 | 0.0039 0.0011 −0.0196 | 2.40 | 11.967 | 24 |
| 88 | Pb 59 | −0.0110 −0.0167 0.0001 | 4.94 | 25.925 | 24 |
| 89 | Pb 59 | −0.0120 0.0160 −0.0001 | 3.52 | 16.748 | 24 |
| 90 | Pb 59 | 0.0039 0.0011 −0.0196 | 3.54 | 17.472 | 24 |
| 91 | Bi 61 | −0.0110 −0.0167 0.0001 | 2.28 | 10.340 | 24 |
| 92 | Bi 61 | −0.0120 0.0160 −0.0001 | 2.22 | 12.280 | 24 |
| 93 | Bi 61 | 0.0039 0.0011 −0.0196 | 3.54 | 18.399 | 24 |
| 94 | Bi 63 | −0.0110 −0.0167 0.0001 | 2.37 | 11.419 | 24 |
| 95 | Bi 63 | −0.0120 0.0160 −0.0001 | 2.51 | 13.142 | 24 |
| 96 | Bi 63 | 0.0039 0.0011 −0.0196 | 2.28 | 11.101 | 24 |
| 97 | Bi 65 | −0.0110 −0.0167 0.0001 | 1.77 | 9.542 | 24 |
| 98 | Bi 65 | −0.0120 0.0160 −0.0001 | 3.62 | 18.713 | 24 |
| 99 | Bi 65 | 0.0039 0.0011 −0.0196 | 2.77 | 14.669 | 21 |
| 100 | Bi 67 | −0.0110 −0.0167 0.0001 | 3.04 | 14.748 | 24 |
| 101 | Bi 67 | −0.0120 0.0160 −0.0001 | 2.80 | 14.250 | 24 |
| 102 | Bi 67 | 0.0039 0.0011 −0.0196 | 2.97 | 13.303 | 24 |
| 103 | Bi 69 | −0.0110 −0.0167 0.0001 | 5.76 | 29.773 | 24 |
| 104 | Bi 69 | −0.0120 0.0160 −0.0001 | 5.81 | 28.757 | 24 |
| 105 | Bi 69 | 0.0039 0.0011 −0.0196 | 5.24 | 25.989 | 24 |
| 106 | Bi 71 | −0.0110 −0.0167 0.0001 | 3.39 | 16.307 | 24 |
| 107 | Bi 71 | −0.0120 0.0160 −0.0001 | 2.51 | 13.249 | 24 |
| 108 | Bi 71 | 0.0039 0.0011 −0.0196 | 3.13 | 15.298 | 24 |
| 109 | O 1 | 0.0110 0.0167 −0.0001 | 1.44 | 7.076 | 24 |
| 110 | O 1 | 0.0120 −0.0160 0.0001 | 3.43 | 16.131 | 24 |
| 111 | O 1 | −0.0039 −0.0011 0.0196 | 1.58 | 7.515 | 24 |
| 112 | O 3 | 0.0110 0.0167 −0.0001 | 2.95 | 15.620 | 24 |
| 113 | O 3 | 0.0120 −0.0160 0.0001 | 0.27 | 2.415 | 24 |
| 114 | O 3 | −0.0039 −0.0011 0.0196 | 2.47 | 11.208 | 24 |
| 115 | O 5 | 0.0110 0.0167 −0.0001 | 0.89 | 3.431 | 24 |
| 116 | O 5 | 0.0120 −0.0160 0.0001 | 2.21 | 11.041 | 24 |
| 117 | O 5 | −0.0039 −0.0011 0.0196 | 3.79 | 18.744 | 24 |
| 118 | O 7 | 0.0110 0.0167 −0.0001 | 2.33 | 12.286 | 24 |
| 119 | O 7 | 0.0120 −0.0160 0.0001 | 1.39 | 7.026 | 24 |
| 120 | O 7 | −0.0039 −0.0011 0.0196 | 1.62 | 8.553 | 24 |
| 121 | O 9 | 0.0110 0.0167 −0.0001 | 1.57 | 7.631 | 24 |
| 122 | O 9 | 0.0120 −0.0160 0.0001 | 2.04 | 9.644 | 24 |
| 123 | O 9 | −0.0039 −0.0011 0.0196 | 2.70 | 12.979 | 24 |
| 124 | O 11 | 0.0110 0.0167 −0.0001 | 0.96 | 4.776 | 24 |
| 125 | O 11 | 0.0120 −0.0160 0.0001 | 1.11 | 6.325 | 24 |
| 126 | O 11 | −0.0039 −0.0011 0.0196 | 3.07 | 15.078 | 24 |
| 127 | O 13 | 0.0110 0.0167 −0.0001 | 2.96 | 14.080 | 24 |
| 128 | O 13 | 0.0120 −0.0160 0.0001 | 0.32 | 3.307 | 24 |
| 129 | O 13 | −0.0039 −0.0011 0.0196 | 2.78 | 13.550 | 24 |
| 130 | O 15 | 0.0110 0.0167 −0.0001 | 8.61 | 43.206 | 24 |
| 131 | O 15 | 0.0120 −0.0160 0.0001 | 0.45 | 2.250 | 24 |
| 132 | O 15 | −0.0039 −0.0011 0.0196 | 6.79 | 33.270 | 24 |
| 133 | O 17 | 0.0110 0.0167 −0.0001 | 2.45 | 13.049 | 24 |
| 134 | O 17 | 0.0120 −0.0160 0.0001 | 2.10 | 10.688 | 24 |
| 135 | O 17 | −0.0039 −0.0011 0.0196 | 2.36 | 11.127 | 24 |
| 136 | O 19 | 0.0110 0.0167 −0.0001 | 7.22 | 37.076 | 24 |
| 137 | O 19 | 0.0120 −0.0160 0.0001 | 6.73 | 33.553 | 24 |
| 138 | O 19 | −0.0039 −0.0011 0.0196 | 5.91 | 28.353 | 24 |
| 139 | O 21 | 0.0110 0.0167 −0.0001 | 1.05 | 5.259 | 24 |
| 140 | O 21 | 0.0120 −0.0160 0.0001 | 2.42 | 11.271 | 24 |
| 141 | O 21 | −0.0039 −0.0011 0.0196 | 1.76 | 9.380 | 24 |
| 142 | O 23 | 0.0110 0.0167 −0.0001 | 7.90 | 39.643 | 24 |
| 143 | O 23 | 0.0120 −0.0160 0.0001 | 0.68 | 3.482 | 24 |
| 144 | O 23 | −0.0039 −0.0011 0.0196 | 6.87 | 34.659 | 24 |
| 145 | O 25 | 0.0110 0.0167 −0.0001 | 3.11 | 15.127 | 24 |
| 146 | O 25 | 0.0120 −0.0160 0.0001 | 3.35 | 17.622 | 24 |
| 147 | O 25 | −0.0039 −0.0011 0.0196 | 1.12 | 6.287 | 24 |
| 148 | O 27 | 0.0110 0.0167 −0.0001 | 2.33 | 12.731 | 24 |
| 149 | O 27 | 0.0120 −0.0160 0.0001 | 2.32 | 11.416 | 24 |
| 150 | O 27 | −0.0039 −0.0011 0.0196 | 1.32 | 7.358 | 24 |
| 151 | O 29 | 0.0110 0.0167 −0.0001 | 2.84 | 13.623 | 24 |
| 152 | O 29 | 0.0120 −0.0160 0.0001 | 0.83 | 4.997 | 24 |
| 153 | O 29 | −0.0039 −0.0011 0.0196 | 1.59 | 8.176 | 24 |
| 154 | O 31 | 0.0110 0.0167 −0.0001 | 1.48 | 7.812 | 24 |
| 155 | O 31 | 0.0120 −0.0160 0.0001 | 2.79 | 13.508 | 24 |
| 156 | O 31 | −0.0039 −0.0011 0.0196 | 1.58 | 7.287 | 24 |
| 157 | O 33 | 0.0110 0.0167 −0.0001 | 2.49 | 13.417 | 24 |
| 158 | O 33 | 0.0120 −0.0160 0.0001 | 2.76 | 12.864 | 24 |
| 159 | O 33 | −0.0039 −0.0011 0.0196 | 0.68 | 3.326 | 24 |
| 160 | O 35 | 0.0110 0.0167 −0.0001 | 8.05 | 39.843 | 24 |
| 161 | O 35 | 0.0120 −0.0160 0.0001 | 6.52 | 32.183 | 24 |
| 162 | O 35 | −0.0039 −0.0011 0.0196 | 5.18 | 27.154 | 24 |
| 163 | F 37 | 0.0110 0.0167 −0.0001 | 0.72 | 2.719 | 24 |
| 164 | F 37 | 0.0120 −0.0160 0.0001 | 1.35 | 6.344 | 24 |
| 165 | F 37 | −0.0039 −0.0011 0.0196 | 1.01 | 5.319 | 24 |
| 166 | F 39 | 0.0110 0.0167 −0.0001 | 0.94 | 4.673 | 24 |
| 167 | F 39 | 0.0120 −0.0160 0.0001 | 0.96 | 5.511 | 24 |
| 168 | F 39 | −0.0039 −0.0011 0.0196 | 0.91 | 4.557 | 24 |
| 169 | F 41 | 0.0110 0.0167 −0.0001 | 0.48 | 2.567 | 24 |
| 170 | F 41 | 0.0120 −0.0160 0.0001 | 0.96 | 4.287 | 24 |
| 171 | F 41 | −0.0039 −0.0011 0.0196 | 0.60 | 2.605 | 24 |
| 172 | F 43 | 0.0110 0.0167 −0.0001 | 1.32 | 7.302 | 24 |
| 173 | F 43 | 0.0120 −0.0160 0.0001 | 0.91 | 5.210 | 24 |
| 174 | F 43 | −0.0039 −0.0011 0.0196 | 0.70 | 3.327 | 24 |
| 175 | F 45 | 0.0110 0.0167 −0.0001 | 1.71 | 8.081 | 24 |
| 176 | F 45 | 0.0120 −0.0160 0.0001 | 0.48 | 2.583 | 24 |
| 177 | F 45 | −0.0039 −0.0011 0.0196 | 0.38 | 1.882 | 24 |
| 178 | F 47 | 0.0110 0.0167 −0.0001 | 0.98 | 4.726 | 24 |
| 179 | F 47 | 0.0120 −0.0160 0.0001 | 0.31 | 1.350 | 24 |
| 180 | F 47 | −0.0039 −0.0011 0.0196 | 0.61 | 3.190 | 24 |
| 181 | Cd 49 | 0.0110 0.0167 −0.0001 | 2.22 | 10.902 | 24 |
| 182 | Cd 49 | 0.0120 −0.0160 0.0001 | 0.98 | 5.275 | 24 |
| 183 | Cd 49 | −0.0039 −0.0011 0.0196 | 1.24 | 6.242 | 24 |
| 184 | Cd 51 | 0.0110 0.0167 −0.0001 | 1.56 | 7.021 | 24 |
| 185 | Cd 51 | 0.0120 −0.0160 0.0001 | 1.67 | 9.026 | 24 |
| 186 | Cd 51 | −0.0039 −0.0011 0.0196 | 1.64 | 8.600 | 24 |
| 187 | Cd 53 | 0.0110 0.0167 −0.0001 | 2.86 | 13.840 | 24 |
| 188 | Cd 53 | 0.0120 −0.0160 0.0001 | 1.93 | 9.561 | 24 |
| 189 | Cd 53 | −0.0039 −0.0011 0.0196 | 1.68 | 8.791 | 24 |
| 190 | Cd 55 | 0.0110 0.0167 −0.0001 | 2.21 | 11.153 | 24 |
| 191 | Cd 55 | 0.0120 −0.0160 0.0001 | 1.96 | 9.328 | 24 |
| 192 | Cd 55 | −0.0039 −0.0011 0.0196 | 2.05 | 9.895 | 24 |
| 193 | Cd 57 | 0.0110 0.0167 −0.0001 | 1.85 | 9.268 | 24 |
| 194 | Cd 57 | 0.0120 −0.0160 0.0001 | 1.53 | 7.892 | 24 |
| 195 | Cd 57 | −0.0039 −0.0011 0.0196 | 2.39 | 11.998 | 24 |
| 196 | Pb 59 | 0.0110 0.0167 −0.0001 | 5.37 | 25.624 | 24 |
| 197 | Pb 59 | 0.0120 −0.0160 0.0001 | 3.09 | 16.340 | 24 |
| 198 | Pb 59 | −0.0039 −0.0011 0.0196 | 3.47 | 17.583 | 24 |
| 199 | Bi 61 | 0.0110 0.0167 −0.0001 | 1.88 | 10.465 | 24 |
| 200 | Bi 61 | 0.0120 −0.0160 0.0001 | 2.90 | 13.350 | 24 |
| 201 | Bi 61 | −0.0039 −0.0011 0.0196 | 3.59 | 17.260 | 24 |
| 202 | Bi 63 | 0.0110 0.0167 −0.0001 | 2.37 | 12.311 | 24 |
| 203 | Bi 63 | 0.0120 −0.0160 0.0001 | 2.91 | 13.959 | 24 |
| 204 | Bi 63 | −0.0039 −0.0011 0.0196 | 2.28 | 11.690 | 24 |
| 205 | Bi 65 | 0.0110 0.0167 −0.0001 | 2.05 | 9.556 | 24 |
| 206 | Bi 65 | 0.0120 −0.0160 0.0001 | 3.56 | 17.252 | 24 |
| 207 | Bi 65 | −0.0039 −0.0011 0.0196 | 3.25 | 15.423 | 24 |
| 208 | Bi 67 | 0.0110 0.0167 −0.0001 | 2.69 | 13.958 | 24 |
| 209 | Bi 67 | 0.0120 −0.0160 0.0001 | 3.06 | 15.085 | 24 |
| 210 | Bi 67 | −0.0039 −0.0011 0.0196 | 2.42 | 13.665 | 24 |
| 211 | Bi 69 | 0.0110 0.0167 −0.0001 | 6.10 | 29.606 | 24 |
| 212 | Bi 69 | 0.0120 −0.0160 0.0001 | 5.84 | 29.552 | 24 |
| 213 | Bi 69 | −0.0039 −0.0011 0.0196 | 5.16 | 26.028 | 24 |
| 214 | Bi 71 | 0.0110 0.0167 −0.0001 | 2.92 | 15.216 | 24 |
| 215 | Bi 71 | 0.0120 −0.0160 0.0001 | 2.93 | 13.909 | 24 |
| 216 | Bi 71 | −0.0039 −0.0011 0.0196 | 2.80 | 14.367 | 24 |

## The run that the report quotes

```
DAV:  18    -0.134544348638E+04   -0.37209E-04   -0.34246E-04 22136   0.913E-02    0.717E-02
DAV:  19    -0.134544345378E+04    0.32597E-04   -0.24938E-04 21528   0.118E-01    0.370E-02
DAV:  20    -0.134544344502E+04    0.87607E-05   -0.41647E-05 19496   0.321E-02    0.212E-02
DAV:  21    -0.134544344248E+04    0.25376E-05   -0.11125E-05 13712   0.167E-02    0.776E-03
DAV:  22    -0.134544343815E+04    0.43354E-05   -0.92166E-06 12832   0.152E-02    0.677E-03
DAV:  23    -0.134544343560E+04    0.25521E-05   -0.40086E-06  9400   0.120E-02    0.323E-03
DAV:  24    -0.134544343487E+04    0.72829E-06   -0.20086E-06  8232   0.704E-03
   1 F= -.13454434E+04 E0= -.13454434E+04  d E =-.238516E-18  mag=     8.0000
```

```
  FREE ENERGIE OF THE ION-ELECTRON SYSTEM (eV)
  ---------------------------------------------------
  free  energy   TOTEN  =     -1345.44343487 eV

  energy  without entropy=    -1345.44343487  energy(sigma->0) =    -1345.44343487
 POSITION                                       TOTAL-FORCE (eV/Angst)
 -----------------------------------------------------------------------------------
     -6.26565      0.29999     -3.41928        -0.009290      0.005223     -0.004112
     -0.65445      0.29376     -3.42142        -0.009315      0.005297     -0.004603
     -5.59302      3.31067     -2.67098         0.018194     -0.000173     -0.007478
     -5.20543     -4.67239     -2.62575         0.018032     -0.000410     -0.007886
     -6.46817      1.54041     -0.79806        -0.009841     -0.006161     -0.005078
     -6.08059     -6.44265     -0.75282        -0.009895     -0.006182     -0.005456
     -8.98327      1.33801     -4.81560         0.006837      0.004067      0.007872
     -3.37207      1.33178     -4.81774         0.007785      0.004284      0.008013
     -2.80877      0.22093     -7.54826        -0.005894      0.003786     -0.004743
     -8.41997      0.22716     -7.54612        -0.005293      0.002000     -0.005285
     -3.40240     -0.16757     -2.29158         0.005659     -0.004395     -0.001923
     -9.01359     -0.16134     -2.28944         0.005367     -0.004264     -0.001328
     -2.89054     -3.45210     -2.37925         0.007772     -0.015124     -0.003831
     -3.27813      4.53096     -2.42448         0.007833     -0.015164     -0.003941
     -2.29023     -4.57429     -9.07274        -0.003960     -0.004072     -0.000395
     -2.67782      3.40877     -9.11797        -0.004168     -0.004279     -0.003529
      0.45958     -0.20934     -6.20671         0.007908      0.003263     -0.004457
     -5.15162     -0.20311     -6.20457         0.007574      0.002775     -0.004656
     -1.39091     -2.64231     -7.04311         0.025301      0.935252     -0.643705
     -7.00211     -2.63608     -7.04097         0.008034      0.013164     -0.012448
     -2.96076     -7.03610    -10.75060        -0.005914      0.005373      0.005639
     -3.34835      0.94696    -10.79583        -0.006324      0.005402      0.005347
     -1.35095     -4.11967     -9.68254         0.006852      0.006323     -0.000696
     -1.73854      3.86339     -9.72777         0.006297      0.005579     -0.000676
     -5.82930      5.78676     -4.04385         0.000997     -0.006953      0.006253
     -5.44172     -2.19630     -3.99862         0.001879     -0.007922      0.006951
     -0.55041      0.44902    -11.39278         0.005403      0.007429      0.008044
     -6.16161      0.45525    -11.39064         0.005262      0.007240      0.008267
     -6.07080      6.32659     -0.90010         0.001279     -0.009869      0.001065
     -5.68321     -1.65647     -0.85486         0.001388     -0.009874      0.001145
     -2.85068     -1.63573     -4.70063         0.002044      0.002191     -0.006263
     -8.46188     -1.62950     -4.69849         0.000300      0.004166     -0.005150
     -9.22690      2.05557     -0.55355         0.001506      0.011352      0.000027
     -3.61571      2.04934     -0.55569         0.001697      0.011349     -0.000210
     -1.40714     -3.62512     -6.36641        -0.035949     -0.936873      0.648946
     -1.80568      4.34121     -6.41154        -0.008776     -0.006017      0.014608
     -0.03407     -1.40147     -9.20484        -0.008098     -0.003592     -0.001086
     -5.64527     -1.39524     -9.20270        -0.009967     -0.004077      0.000350
     -2.95916     -1.86807     -9.68748         0.005269     -0.005582     -0.000441
     -3.34675      6.11499     -9.73271         0.005710     -0.005470      0.000282
     -6.09724      2.26217     -5.44652        -0.004191      0.005096     -0.004075
     -0.48604      2.25594     -5.44865        -0.003260      0.004561     -0.002832
     -4.62156      4.42532     -6.92262         0.011170      0.001634     -0.000662
     -4.23398     -3.55774     -6.87739         0.018566     -0.000963      0.001675
     -5.66512      5.02115    -11.97214        -0.002661     -0.004443     -0.001328
     -5.27754     -2.96191    -11.92691        -0.002604     -0.004369     -0.001378
     -5.69742      1.49671     -8.70623        -0.002869      0.000419      0.000715
     -0.08623      1.49048     -8.70837        -0.002228      0.000440      0.001178
     -1.55004     -1.71330     -2.55315         0.002150     -0.003814      0.001651
     -7.16124     -1.70707     -2.55101         0.002425     -0.003667      0.001095
     -1.62237      0.04158     -5.68917        -0.000801     -0.006487      0.001203
     -7.23357      0.04781     -5.68703         0.000433     -0.007945      0.002927
     -4.44261      6.36547     -7.72838        -0.003626      0.000293      0.002347
     -4.05503     -1.61759     -7.68315        -0.005927      0.000490      0.002818
     -4.86253      6.90372    -11.19366        -0.003344      0.002767     -0.004501
     -4.47495     -1.07934    -11.14842        -0.002875      0.002724     -0.004678
     -1.73264      0.06768     -9.43502         0.001508     -0.001071      0.001955
     -7.34384      0.07392     -9.43288         0.001656     -0.000594      0.000709
    -10.30384      0.18257     -0.53353        -0.001138     -0.012699     -0.000039
     -4.69264      0.17634     -0.53567        -0.001468     -0.012670      0.000305
     -4.18448     -3.99656     -0.77908        -0.002296      0.014474     -0.005488
     -4.57206      3.98650     -0.82431        -0.002390      0.014229     -0.005259
     -7.34545      2.05349     -2.67530        -0.003502      0.006165     -0.000257
     -1.73425      2.04726     -2.67744        -0.003769      0.006159      0.001034
     -4.02929     -3.73510     -4.27255        -0.008645     -0.003043     -0.010596
     -4.41687      4.24796     -4.31778        -0.009253     -0.004230     -0.010258
     -3.91836     -6.27592     -6.82701         0.002405      0.004663      0.018182
     -4.30594      1.70714     -6.87224         0.001442      0.004481      0.017899
     -4.39910     -0.37060     -4.12624        -0.007986     -0.005581      0.000580
     -4.78669      7.61246     -4.17147        -0.005651     -0.005250      0.001257
     -5.08312      2.29501    -11.12396         0.000093      0.009467      0.005075
      0.52808      2.28878    -11.12610        -0.000859      0.009703      0.005314
 -----------------------------------------------------------------------------------
    total drift:                                0.003701      0.000052     -0.007992
```

## Frequencies at the wave vectors that the supercell holds, in THz

(0.500, 0.500, 0.000): 0.97 1.09 1.18 1.30 1.41 1.54 1.63 1.72 1.82 1.89 1.97 1.99 2.07 2.12 2.19 2.23 2.38 2.40 2.50 2.61 2.68 2.70 2.78 2.86 2.90 2.96 3.01 3.25 3.34 3.50 3.51 3.64 3.73 3.77 3.84 3.89 3.93 4.00 4.09 4.14 4.21 4.39 4.41 4.48 4.61 4.79 4.85 4.89 5.16 5.24 5.33 5.44 5.60 5.67 5.82 5.92 6.14 6.33 6.51 6.64 6.97 7.09 7.39 7.59 7.79 7.88 8.08 8.24 8.41 8.57 8.84 9.52 9.66 10.03 10.15 10.53 10.74 10.89 11.15 11.38 11.54 12.03 12.11 12.26 12.48 12.67 12.82 13.31 13.69 13.80 13.96 14.17 14.68 14.72 14.98 15.19 15.35 15.57 16.01 16.39 16.63 16.80 17.41 18.00 18.21 19.33 47.87 48.03
